# A search for the whole electrode reaction for S1: CsZnCuF4

Its self-consistent runs, the preliminary ones and those for corrections included. Energies and band edges depend on the cutoff and k-points, and different programs and functionals share no zero
| Program | Functional | Cutoff (eV) | Cell | Å³/atom | k-points | Energy (eV) | Pressure (GPa) | Largest force (eV/Å) |
| --- | --- | --- | --- | --- | --- | --- | --- | --- |
| VASP | r2scan+rvv10 (spin) | 500 | Zn2F4 | 11.515 | 15 | −43.90478 |  | 0.0088 |
| VASP | r2scan+rvv10 | 600 | Zn2F4 | 11.451 | 12 | −43.88317 | −0.113 | 0.0015 |
| VASP | r2scan+rvv10 | 600 | Zn2F4 | 11.451 | 42 | −43.88317 | −0.103 | 0.0016 |
| VASP | r2scan+rvv10 (spin) | 500 | Cs2Cu2F6 | 16.271 | 6 | −114.24222 |  | 0.2403 |
| VASP | r2scan+rvv10 (spin) | 600 | Cs2Cu2F6 | 15.713 | 6 | −114.24158 | 0.119 | 0.0322 |
| VASP | r2scan+rvv10 (spin) | 600 | Cs2Cu2F6 | 15.713 | 21 | −114.24237 | 0.111 | 0.0344 |
| VASP | r2scan+rvv10 | 500 | Cs2Cu2F6 | 15.713 | 12 | −113.78555 |  | 0.1536 |
| VASP | r2scan+rvv10 (spin) | 500 | Cs2Cu2F6 | 15.713 | 12 | −114.27280 |  | 0.0201 |
| VASP | r2scan+rvv10 (spin) | 500 | Cs2Cu2F6 | 15.713 | 12 | −114.39454 |  | 0.0826 |
| VASP | r2scan+rvv10 (spin) | 500 | Cs4Cu4F12 | 15.713 | 10 | −228.82531 |  | 0.0356 |
| VASP | r2scan+rvv10 (spin) | 500 | Cs2Cu2F6 | 15.713 | 13 | −114.27489 |  | 0.0209 |
| VASP | r2scan+rvv10 (spin) | 500 | Cs4Cu4F12 | 15.713 | 10 | −228.54831 |  | 0.0244 |
| VASP | r2scan+rvv10 (spin) | 600 | Cs4Cu4F12 | 15.713 | 15 | −228.75810 | −0.278 | 0.0448 |
| VASP | r2scan+rvv10 (spin) | 500 | Cs3Zn3F9 | 16.471 | 5 | −172.07350 |  | 0.0624 |
| VASP | r2scan+rvv10 | 600 | Cs3Zn3F9 | 16.168 | 4 | −172.04168 | 0.020 | 0.0035 |
| VASP | r2scan+rvv10 | 600 | Cs3Zn3F9 | 16.168 | 16 | −172.04210 | 0.020 | 0.0046 |
| VASP | r2scan+rvv10 (spin) | 500 | Zn16Cu10 | 12.811 | 4 | −244.82243 |  | 0.0563 |
| VASP | r2scan+rvv10 | 600 | Zn16Cu10 | 12.683 | 4 | −244.75233 | −0.140 | 0.0087 |
| VASP | r2scan+rvv10 (spin) | 500 | Zn16Cu10 | 12.683 | 10 | −244.57346 |  | 0.0370 |
| VASP | r2scan+rvv10 | 500 | Zn16Cu10 | 12.683 | 10 | −244.57346 |  | 0.0363 |
| VASP | r2scan+rvv10 | 600 | Zn16Cu10 | 12.683 | 16 | −244.63497 | −1.057 | 0.0335 |
| VASP | r2scan+rvv10 (spin) | 500 | Zn1Cu3 | 11.938 | 10 | −40.52595 |  | 0.0000 |
| VASP | r2scan+rvv10 | 600 | Zn1Cu3 | 11.752 | 19 | −40.42472 | −0.020 | 0.0000 |
| VASP | r2scan+rvv10 (spin) | 500 | Zn1Cu3 | 11.752 | 28 | −40.46678 |  | 0.0000 |
| VASP | r2scan+rvv10 | 500 | Zn1Cu3 | 11.752 | 28 | −40.46678 |  | 0.0000 |
| VASP | r2scan+rvv10 | 600 | Zn1Cu3 | 11.752 | 110 | −40.44396 | −0.057 | 0.0000 |
| VASP | r2scan+rvv10 (spin) | 500 | Li1F1 | 8.176 | 20 | −13.27824 |  | 0.0000 |
| VASP | r2scan+rvv10 | 600 | Li1F1 | 7.865 | 16 | −13.28396 | 0.098 | 0.0000 |
| VASP | r2scan+rvv10 | 600 | Li1F1 | 7.865 | 56 | −13.28395 | −0.220 | 0.0000 |
| VASP | r2scan+rvv10 (spin) | 500 | Cs4Li4F8 | 17.728 | 8 | −192.69792 |  | 0.0630 |
| VASP | r2scan+rvv10 | 600 | Cs4Li4F8 | 17.298 | 6 | −192.70130 | 0.022 | 0.0160 |
| VASP | r2scan+rvv10 | 600 | Cs4Li4F8 | 17.298 | 24 | −192.70103 | 0.005 | 0.0160 |
